# Thermal expansion and heat capacity: BeXe5Cl12, polymorph S2

The nominal charges in BeXe5Cl12 are Be +2, Xe +2 and Cl -1.

The phonons here are calculated in the learned interatomic potential that was used for the structure search.

## Polymorph S2

The structure (P1, 36 atoms) was taken from DFT and relaxed again in the learned potential, since phonons need a structure at rest in the forces that are used. Its volume went from 35.432 to 36.494 Å³ per atom, a change of 3.0%, and the furthest that an atom moved within the cell was 0.497 Å. The conventional cell is then a = 5.180, b = 14.396 and c = 18.206 Å, with α = 101.1°, β = 93.8° and γ = 97.9°.

The force constants come from moving each of the 36 atoms of the primitive cell by ±0.02 Å along three axes, in a supercell of 1188 atoms whose shortest repeat is 36.9 Å. On a mesh of 16×6×4 wave vectors, which avoids Γ, the frequencies reach 21.61 THz and average 4.06 THz. The lowest is 0.07 THz, so none is imaginary.

The harmonic modes give the following.

| T (K) | Heat capacity at a fixed cell (J/(K mol of atoms)) | Vibrational entropy (J/(K mol of atoms)) |
| --- | --- | --- |
| 50 | 16.60 | 17.86 |
| 100 | 19.55 | 30.50 |
| 150 | 20.84 | 38.68 |
| 200 | 21.80 | 44.82 |
| 250 | 22.53 | 49.76 |
| 300 | 23.07 | 53.92 |
| 350 | 23.46 | 57.51 |
| 400 | 23.75 | 60.66 |
| 450 | 23.96 | 63.47 |
| 500 | 24.13 | 66.01 |
| 600 | 24.35 | 70.43 |
| 700 | 24.50 | 74.19 |
| 800 | 24.60 | 77.47 |
| 900 | 24.67 | 80.37 |
| 1000 | 24.72 | 82.97 |

As a test, six supercells were drawn from the harmonic phonons' own distribution of displacements, with zero-point motion. This is the rms force that the harmonic constants miss in them, as a share of the whole, at the first of 100, 300 and 600 K where it passes 40%. The test's supercell is smaller than the phonons', and has harmonic constants of its own. A large share need not shift an element's mean frequency much.

| T (K) | All atoms of S2 | Be | Cl | Xe |
| --- | --- | --- | --- | --- |
| 100 | 58% | 25% | 61% | 47% |

Polymorph S2's thermal expansion couldn't be calculated. To first order, warming to 300 K would strain it by 4.0% in the mean and 7.5% along one direction, and that theory is used only up to 1.7% and 3%. On the 16×6×4 mesh that gives the expansion, which can miss softer modes between its points, its lowest interpolated branch reaches 0.07 THz, and so soft a branch can make the strains from warming far too large. For these phonons DFT's structure of S2 was relaxed afresh in the learned potential, which changed it by 3.0% in volume and up to 0.50 Å in an atom's place. The phonons are those of the result, which can differ from the search's structure too. In S2 58% of the rms force at 100 K isn't harmonic, so its values at that temperature and above are rough. No separate long-range electric term is added to the phonons, so the splitting of longitudinal from transverse optical modes is missing at Γ and rough near it. Values above room temperature assume that the phase survives.
